# Fermi surface and conduction: Os5Pd3, polymorph S4

Os5Pd3 is treated as an alloy, with no charges.

The Fermi surface of state S4, which stands for 100% of the polymorph at 300 K (VASP, r²SCAN without spin polarisation or U; no spin–orbit coupling; BoltzTraP2; directions are Cartesian; ± is the change on a mesh twice as coarse)
| Quantity at 300 K | Value |
| --- | --- |
| Bands that are partly filled | 24 |
| The widest one's width (eV) | 5.91 |
| States per eV and atom | 1.11 ± 0.01 |
| Mean σ/τ (10¹⁹ S/(m s)) | 62.8 ± 2.5 |
| Unscreened plasma energy along (0.00, 0.00, 1.00) (eV) | 2.4 ± 0.6 |
| Unscreened plasma energy along (1.00, 0.00, 0.00) (eV) | 6.58 ± 0.06 |
| Unscreened plasma energy along (0.00, 1.00, 0.00) (eV) | 6.58 ± 0.06 |
| Root mean square speed (10⁶ m/s) | 0.39 |
| Resistivity times free path, for grains side by side (10⁻¹⁶ Ω m²) | 7.34 ± 0.22 |
| Seebeck coefficient with one time between collisions (μV/K) | −3.3 ± 1.1 |

Conditions
Two bands touch within 0.1 eV of the Fermi level. The Fourier series rounds that crossing, which tends to make the density of states too high and the speeds too low. Spin–orbit coupling, which is strong on Os, may split bands and reshape the sheets.

Wall time and hardware
VASP, r²SCAN, the density and the bands on the dense mesh, with their sums; 16 atoms; 5428 s on 16 CPUs (AMD EPYC)
